# Carrier masses: CsZnCuF4, polymorph S32

The nominal charges in CsZnCuF4 are Cs +1, Zn +2, Cu +1 and F -1.

Band edges (VASP, r²SCAN without spin–orbit coupling; interpolated by BoltzTraP2)
| State | Share that it stands for at 300 K | k-points | Valence top (eV) | Conduction bottom (eV) | Gap (eV) | Fit's miss at held-out points (meV) |
| --- | --- | --- | --- | --- | --- | --- |
| S32 | 1.00 | 87 | 2.512 | 3.999 | 1.487 | 0.4 |

Effective masses at 300 K and a net doping of 10¹⁷ per cm³, in mₑ (BoltzTraP2; the conductivity mass is the harmonic mean of three perpendicular axes; k and [u v w], a lattice direction within 8°, refer to the cell that was run, which may be oblique and unlike the conventional one, and directions in round brackets are Cartesian in its frame; ± is the largest change with a tenth of the k-points left out)
| State | Carriers | Edge's character in the run that relaxed the cell | Edge at k | Valleys there, with spin | Band's width (eV) | Conductivity mass | Lightest | Heaviest | Density-of-states mass |
| --- | --- | --- | --- | --- | --- | --- | --- | --- | --- |
| S32 | holes | Cu d 84%, F p 12% | (0.5, 0, 0) | 2 | 0.13 | 15.8 ± 0.1 | 9.3 along [0 1 0] | over 30 along [0 0 1] | 6.4 |
| S32 | electrons | Cu d 51%, F p 13%, Cu s 11% | (0, 0, 0) | 2 | 0.71 | 1.45 ± 0.01 | 0.82 along [0 1 0] | 8.5 along [0 0 1] | 1.3 |

The undoped crystal, with the gap for atoms at rest widened by 3.49 eV, as the dielectric-dependent hybrid of r²SCAN widens it
| State | T (K) | Gap (eV) | N_c (per cm³) | N_v (per cm³) | Carriers of each kind (per cm³) |
| --- | --- | --- | --- | --- | --- |
| S32 | 300 | 4.98 | 3.8×10¹⁹ | 4.1×10²⁰ | 1.9×10⁻²² |
| S32 | 600 | 4.98 | 9.6×10¹⁹ | 9.1×10²⁰ | 0.37 |
| S32 | 900 | 4.98 | 1.7×10²⁰ | 1.4×10²¹ | 5.7×10⁶ |

The doped crystal at 300 K with one time between collisions (none for a conductivity mass over 3, and no Hall factor across an axis with such a mass)
| State | Carriers | Hall factor at 10¹⁷, for a field along the lightest, middle and heaviest axes |
| --- | --- | --- |
| S32 | electrons | none, none, 1.00 |

No mobility from the Boltzmann equation
For holes: The holes' conductivity mass is over 3 electron masses, so they would go only about an atomic spacing between collisions, and band transport doesn't describe them.
For electrons: It would need the static permittivity and the elastic constants of this cell from DFT.

Wall time and hardware
VASP, r²SCAN, the density and the bands at 87 k-points, with their fit; 56 atoms; 5283 s on 60 CPUs (AMD EPYC)
BoltzTraP2, four fits of the bands with their transport sums; 56 atoms; 11 s on 4 CPUs (AMD EPYC)
BoltzTraP2, one fit with the sums for the Hall factor; 56 atoms; 5 s on 16 CPUs (AMD EPYC)
